# A shear to the peak of the stress for F3-1: K2AgPb3AuO6

Its self-consistent runs, the preliminary ones and those for corrections included. Energies and band edges depend on the cutoff and k-points, and different programs and functionals share no zero. A gap that is reported also takes in k-points off these meshes
| Program | Functional | Cutoff (eV) | Cell | Å³/atom | k-points | Energy (eV) | Band edges on its mesh (eV) | Pressure (GPa) | Largest force (eV/Å) |
| --- | --- | --- | --- | --- | --- | --- | --- | --- | --- |
| Our DFT code | r2scan+rvv10 | 500 | K2Ag1Pb3Au1O6 | 18.119 | 26 | −63006.81247 | 8.1771 10.1102 | −0.002 | 0.0065 |
| Our DFT code | r2scan+rvv10 | 500 | K2Ag1Pb3Au1O6 | 18.119 | 106 | −63006.81270 | 8.1740 9.9887 | −0.003 | 0.0065 |
| Our DFT code | r2scan+rvv10 | 500 | K2Ag1Pb3Au1O6 | 18.119 | 36 | −63006.80963 | 8.1908 9.9096 | −0.064 | 0.0023 |
| Our DFT code | r2scan+rvv10 | 500 | K2Ag1Pb3Au1O6 | 18.301 | 36 | −63006.80140 | 8.0514 9.7668 | −0.617 | 0.0007 |
| Our DFT code | r2scan+rvv10 | 500 | K2Ag1Pb3Au1O6 | 18.301 | 36 | −63006.80246 | 8.0526 9.7844 | −0.579 | 0.0016 |
| Our DFT code | r2scan+rvv10 | 500 | K2Ag1Pb3Au1O6 | 18.301 | 36 | −63006.80241 | 8.0441 9.7767 | −0.559 | 0.0003 |
| Our DFT code | r2scan+rvv10 | 500 | K2Ag1Pb3Au1O6 | 18.119 | 36 | −63006.80887 | 8.1920 9.9072 | −0.017 | 0.0015 |
| Our DFT code | r2scan+rvv10 | 500 | K2Ag1Pb3Au1O6 | 18.119 | 36 | −63006.80725 | 8.1980 9.9131 | −0.076 | 0.0015 |
| Our DFT code | r2scan+rvv10 | 500 | K2Ag1Pb3Au1O6 | 18.101 | 36 | −63006.80981 | 8.2057 9.9210 | 0.001 | 0.0019 |
| Our DFT code | r2scan+rvv10 | 500 | K2Ag1Pb3Au1O6 | 18.045 | 36 | −63006.76666 | 8.2464 9.9538 | 0.121 | 0.0005 |
| Our DFT code | r2scan+rvv10 | 500 | K2Ag1Pb3Au1O6 | 18.081 | 36 | −63006.76745 | 8.2146 9.9248 | −0.006 | 0.0022 |
| Our DFT code | r2scan+rvv10 | 500 | K2Ag1Pb3Au1O6 | 18.056 | 36 | −63006.63094 | 8.2294 9.9323 | 0.245 | 0.0007 |
| Our DFT code | r2scan+rvv10 | 500 | K2Ag1Pb3Au1O6 | 18.125 | 36 | −63006.63431 | 8.1722 9.8786 | 0.014 | 0.0006 |
| Our DFT code | r2scan+rvv10 | 500 | K2Ag1Pb3Au1O6 | 18.130 | 36 | −63006.63445 | 8.1676 9.8747 | 0.002 | 0.0018 |
| Our DFT code | r2scan+rvv10 | 500 | K2Ag1Pb3Au1O6 | 18.178 | 36 | −63006.42837 | 8.1284 9.8242 | 0.237 | 0.0012 |
| Our DFT code | r2scan+rvv10 | 500 | K2Ag1Pb3Au1O6 | 18.247 | 36 | −63006.43303 | 8.0726 9.7715 | 0.020 | 0.0013 |
| Our DFT code | r2scan+rvv10 | 500 | K2Ag1Pb3Au1O6 | 18.254 | 36 | −63006.43391 | 8.0649 9.7649 | −0.008 | 0.0020 |
| Our DFT code | r2scan+rvv10 | 500 | K2Ag1Pb3Au1O6 | 18.375 | 36 | −63006.19013 | 7.9747 9.6611 | 0.111 | 0.0057 |
| Our DFT code | r2scan+rvv10 | 500 | K2Ag1Pb3Au1O6 | 18.401 | 36 | −63006.19338 | 7.9528 9.6435 | 0.002 | 0.0080 |
| Our DFT code | r2scan+rvv10 | 500 | K2Ag1Pb3Au1O6 | 18.543 | 36 | −63005.92918 | 7.8665 9.5281 | 0.041 | 0.0015 |
| Our DFT code | r2scan+rvv10 | 500 | K2Ag1Pb3Au1O6 | 18.549 | 36 | −63005.93154 | 7.8609 9.5275 | 0.011 | 0.0044 |
| Our DFT code | r2scan+rvv10 | 500 | K2Ag1Pb3Au1O6 | 18.690 | 36 | −63005.65456 | 7.8291 9.4229 | −0.051 | 0.0019 |
| Our DFT code | r2scan+rvv10 | 500 | K2Ag1Pb3Au1O6 | 18.671 | 36 | −63005.65267 | 7.8466 9.4410 | −0.000 | 0.0090 |
| Our DFT code | r2scan+rvv10 | 500 | K2Ag1Pb3Au1O6 | 18.789 | 36 | −63005.36158 | 7.8518 9.3636 | −0.091 | 0.0023 |
| Our DFT code | r2scan+rvv10 | 500 | K2Ag1Pb3Au1O6 | 18.752 | 36 | −63005.35833 | 7.8856 9.3979 | −0.036 | 0.0040 |
| Our DFT code | r2scan+rvv10 | 500 | K2Ag1Pb3Au1O6 | 18.728 | 36 | −63005.35665 | 7.9069 9.4210 | −0.007 | 0.0031 |
| Our DFT code | r2scan+rvv10 | 500 | K2Ag1Pb3Au1O6 | 18.781 | 36 | −63005.05032 | 7.9800 9.4083 | −0.084 | 0.0110 |
| Our DFT code | r2scan+rvv10 | 500 | K2Ag1Pb3Au1O6 | 18.736 | 36 | −63005.04948 | 8.0179 9.4454 | 0.001 | 0.0051 |
| Our DFT code | r2scan+rvv10 | 500 | K2Ag1Pb3Au1O6 | 18.739 | 36 | −63004.73323 | 8.1385 9.4720 | −0.027 | 0.0109 |
| Our DFT code | r2scan+rvv10 | 500 | K2Ag1Pb3Au1O6 | 18.749 | 36 | −63004.73571 | 8.1262 9.4516 | 0.008 | 0.0064 |
| Our DFT code | r2scan+rvv10 | 500 | K2Ag1Pb3Au1O6 | 18.758 | 36 | −63004.41485 | 8.2348 9.4180 | −0.013 | 0.0049 |
| Our DFT code | r2scan+rvv10 | 500 | K2Ag1Pb3Au1O6 | 18.763 | 36 | −63004.09143 | 8.3376 9.3491 | −0.088 | 0.0060 |
| Our DFT code | r2scan+rvv10 | 500 | K2Ag1Pb3Au1O6 | 18.720 | 36 | −63004.09478 | 8.3731 9.3699 | −0.046 | 0.0089 |
| Our DFT code | r2scan+rvv10 | 500 | K2Ag1Pb3Au1O6 | 18.720 | 71 | −63004.09492 | 8.3354 9.3212 | −0.047 | 0.0088 |
| Our DFT code | r2scan+rvv10 | 500 | K2Ag1Pb3Au1O6 | 18.536 | 71 | −63004.11104 | 8.5024 9.4499 | 0.051 | 0.0070 |
| Our DFT code | r2scan+rvv10 | 500 | K2Ag1Pb3Au1O6 | 18.183 | 71 | −63004.29857 | 8.5567 9.6660 | 0.941 | 0.0067 |
| Our DFT code | r2scan+rvv10 | 500 | K2Ag1Pb3Au1O6 | 17.840 | 36 | −63004.36790 | 8.8291 9.9746 | 1.954 | 0.0107 |
| Our DFT code | r2scan+rvv10 | 500 | K2Ag1Pb3Au1O6 | 18.092 | 36 | −63004.59779 | 8.5868 9.6682 | 1.267 | 0.0050 |
| Our DFT code | r2scan+rvv10 | 500 | K2Ag1Pb3Au1O6 | 18.350 | 36 | −63004.77655 | 8.3528 9.3911 | 0.786 | 0.0013 |
| Our DFT code | r2scan+rvv10 | 500 | K2Ag1Pb3Au1O6 | 18.608 | 36 | −63004.86742 | 8.1318 9.1238 | 0.306 | 0.0018 |
| Our DFT code | r2scan+rvv10 | 500 | K2Ag1Pb3Au1O6 | 18.608 | 71 | −63004.86747 | 8.0964 9.1447 | 0.307 | 0.0019 |
| Our DFT code | r2scan+rvv10 | 500 | K2Ag1Pb3Au1O6 | 18.748 | 36 | −63004.88508 | 8.0273 9.0045 | 0.045 | 0.0050 |
| Our DFT code | r2scan+rvv10 | 500 | K2Ag1Pb3Au1O6 | 18.748 | 71 | −63004.88516 | 7.9912 9.0284 | 0.046 | 0.0048 |
| Our DFT code | r2scan+rvv10 | 500 | K2Ag1Pb3Au1O6 | 18.771 | 36 | −63004.88778 | 8.0173 8.9867 | 0.023 | 0.0050 |
| Our DFT code | r2scan+rvv10 | 500 | K2Ag1Pb3Au1O6 | 18.771 | 71 | −63004.88785 | 7.9804 9.0115 | 0.023 | 0.0051 |
| Our DFT code | r2scan+rvv10 | 500 | K2Ag1Pb3Au1O6 | 18.783 | 36 | −63004.88807 | 8.0107 8.9768 | −0.016 | 0.0120 |
| Our DFT code | r2scan+rvv10 | 500 | K2Ag1Pb3Au1O6 | 18.783 | 71 | −63004.88814 | 7.9736 9.0017 | −0.016 | 0.0114 |
| Our DFT code | r2scan+rvv10 | 500 | K2Ag1Pb3Au1O6 | 18.779 | 36 | −63004.88763 | 8.0128 8.9822 | −0.003 | 0.0068 |
| Our DFT code | r2scan+rvv10 | 500 | K2Ag1Pb3Au1O6 | 18.779 | 71 | −63004.88769 | 7.9758 9.0070 | −0.003 | 0.0061 |
| Our DFT code | r2scan+rvv10 | 500 | K2Ag1Pb3Au1O6 | 18.754 | 36 | −63004.57598 | 8.1785 9.4506 | 0.022 | 0.0105 |
| Our DFT code | r2scan+rvv10 | 500 | K2Ag1Pb3Au1O6 | 18.767 | 36 | −63004.57296 | 8.1706 9.4371 | −0.047 | 0.0100 |
| Our DFT code | r2scan+rvv10 | 500 | K2Ag1Pb3Au1O6 | 18.752 | 36 | −63004.57099 | 8.1845 9.4537 | 0.010 | 0.0043 |
| Our DFT code | r2scan+rvv10 | 500 | K2Ag1Pb3Au1O6 | 18.761 | 36 | −63004.25288 | 8.2880 9.3845 | −0.036 | 0.0038 |
| Our DFT code | r2scan+rvv10 | 500 | K2Ag1Pb3Au1O6 | 18.746 | 36 | −63004.25214 | 8.2999 9.3909 | −0.007 | 0.0090 |
| Our DFT code | r2scan+rvv10 | 500 | K2Ag1Pb3Au1O6 | 18.727 | 36 | −63004.25119 | 8.3165 9.4044 | 0.020 | 0.0023 |
| Our DFT code | r2scan+rvv10 | 500 | K2Ag1Pb3Au1O6 | 18.712 | 36 | −63004.16951 | 8.3564 9.3956 | 0.014 | 0.0027 |
| Our DFT code | r2scan+rvv10 | 500 | K2Ag1Pb3Au1O6 | 18.707 | 36 | −63004.17371 | 8.3607 9.4008 | 0.039 | 0.0104 |
| Our DFT code | r2scan+rvv10 | 500 | K2Ag1Pb3Au1O6 | 18.730 | 36 | −63004.18230 | 8.3412 9.3796 | −0.024 | 0.0098 |
